# Self-consistent phonons for MgGa2Ge8: MgGa2Ge20

Its self-consistent runs, the preliminary ones and those for corrections included. Energies and band edges depend on the cutoff and k-points, and different programs and functionals share no zero
| Program | Functional | Cutoff (eV) | Cell | Å³/atom | k-points | Energy (eV) | Pressure (GPa) | Largest force (eV/Å) |
| --- | --- | --- | --- | --- | --- | --- | --- | --- |
| Our DFT code | r2scan+rvv10 | 500 | Mg1Ga2Ge8 | 21.645 | 14 | −43917.91820 | 0.112 | 0.0172 |
| Our DFT code | r2scan+rvv10 | 500 | Mg1Ga2Ge8 | 21.682 | 27 | −43918.00269 | −0.002 | 0.0053 |
| Our DFT code | r2scan+rvv10 | 500 | Mg1Ga2Ge8 | 21.682 | 48 | −43918.00252 | 0.003 | 0.0076 |
| Our DFT code | r2scan+rvv10 | 500 | Mg1Ga2Ge8 | 21.682 | 75 | −43918.00252 | 0.009 | 0.0261 |
| Our DFT code | r2scan+rvv10 | 500 | Mg3Ga6Ge24 | 21.888 | 25 | −131752.19215 | −0.007 | 1.8592 |
| Our DFT code | r2scan+rvv10 | 500 | Mg3Ga6Ge24 | 21.888 | 25 | −131752.50345 | −0.312 | 1.8799 |
| Our DFT code | r2scan+rvv10 | 500 | Mg3Ga6Ge24 | 21.888 | 25 | −131752.61076 | −0.062 | 1.4547 |
| Our DFT code | r2scan+rvv10 | 500 | Mg3Ga6Ge24 | 21.888 | 25 | −131752.29805 | −0.158 | 1.6821 |
| Our DFT code | r2scan+rvv10 | 500 | Mg3Ga6Ge24 | 21.888 | 25 | −131752.58005 | −0.142 | 1.5762 |
| Our DFT code | r2scan+rvv10 | 500 | Mg3Ga6Ge24 | 21.888 | 25 | −131752.50104 | −0.080 | 1.9733 |
| Our DFT code | r2scan+rvv10 | 500 | Mg3Ga6Ge24 | 21.888 | 25 | −131752.43864 | −0.200 | 2.3247 |
| Our DFT code | r2scan+rvv10 | 500 | Mg3Ga6Ge24 | 21.888 | 25 | −131752.57620 | −0.078 | 2.1267 |
| Our DFT code | r2scan+rvv10 | 500 | Mg3Ga6Ge24 | 21.888 | 25 | −131752.29216 | −0.153 | 2.3981 |
| Our DFT code | r2scan+rvv10 | 500 | Mg3Ga6Ge24 | 21.888 | 25 | −131752.48868 | −0.247 | 1.3505 |
| Our DFT code | r2scan+rvv10 | 500 | Mg3Ga6Ge24 | 21.888 | 25 | −131752.34055 | 0.006 | 2.6087 |
| Our DFT code | r2scan+rvv10 | 500 | Mg3Ga6Ge24 | 21.888 | 25 | −131752.63658 | −0.230 | 1.5523 |
| Our DFT code | r2scan+rvv10 | 500 | Mg3Ga6Ge24 | 21.888 | 25 | −131752.58906 | −0.148 | 1.7510 |
| Our DFT code | r2scan+rvv10 | 500 | Mg3Ga6Ge24 | 21.888 | 25 | −131752.88276 | −0.350 | 1.3942 |
